# A swap for S13: Ta3Al5Te12N2

Its self-consistent runs, the preliminary ones and those for corrections included. Energies and band edges depend on the cutoff and k-points, and different programs and functionals share no zero. A gap that is reported also takes in k-points off these meshes
| Program | Functional | Cutoff (eV) | Cell | Å³/atom | k-points | Energy (eV) | Band edges on its mesh (eV) | Pressure (GPa) | Largest force (eV/Å) |
| --- | --- | --- | --- | --- | --- | --- | --- | --- | --- |
| Our DFT code | r2scan+rvv10 | 500 | Al10Ta6N4Te24 | 30.257 | 6 | −234438.07816 | 6.9582 7.1762 | −0.156 | 0.0500 |
| Our DFT code | r2scan+rvv10 | 500 | Al10Ta6N4Te24 | 30.104 | 10 | −234438.09588 | 7.0322 7.2006 | −0.000 | 0.0114 |
| Our DFT code | r2scan+rvv10 | 500 | Al10Ta6N4Te24 | 30.104 | 20 | −234438.09908 | 7.0316 7.2009 | −0.000 | 0.0180 |
| Our DFT code | r2scan+rvv10 | 500 | Al10Ta6N4Te24 | 30.104 | 20 | −234438.09690 | 7.0322 7.2004 | −0.000 | 0.0112 |
| Our DFT code | r2scan+rvv10 | 500 | Al20Ta12N8Te48 | 30.104 | 4 | −468875.41112 | 6.9469 7.2162 | 0.041 | 0.0157 |
| Our DFT code | r2scan+rvv10 (spin) | 500 | Al20Ta12N8Te48 | 30.104 | 4 | −468875.41112 | 6.9469 7.2162 | 0.041 | 0.0157 |
| Our DFT code | r2scan+rvv10 | 500 | Al20Ta12N8Te48 | 30.104 | 4 | −468875.33689 | 6.9383 7.1843 | −0.041 | 0.0195 |
| Our DFT code | r2scan+rvv10 (spin) | 500 | Al20Ta12N8Te48 | 30.104 | 4 | −468875.33689 | 6.9383 7.1843 | −0.041 | 0.0195 |
| Our DFT code | r2scan+rvv10 | 500 | Al20Ta12N8Te48 | 30.104 | 4 | −468875.32620 | 6.9888 7.2144 | 0.003 | 0.0118 |
| Our DFT code | r2scan+rvv10 (spin) | 500 | Al20Ta12N8Te48 | 30.104 | 4 | −468875.32620 | 6.9888 7.2144 | 0.003 | 0.0119 |
| Our DFT code | r2scan+rvv10 | 500 | Al10Ta6N4Te24 | 30.104 | 19 | −234438.09986 | 7.0313 7.2014 | −0.001 | 0.0262 |
| Our DFT code | r2scan+rvv10 | 500 | Al10Ta6N4Te24 | 30.104 | 11 | −234438.09337 | 7.0328 7.1999 |  |  |
| Our DFT code | r2scan+rvv10 | 500 | Al10Ta6N4Te24 | 30.104 | 7 | −234438.09776 | 7.0317 7.2011 | −0.000 | 0.0200 |
| Our DFT code | r2scan+rvv10 | 500 | Al20Ta12N8Te48 | 30.104 | 10 | −468875.41523 | 6.9579 7.2164 | 0.040 | 0.0153 |
| Our DFT code | r2scan+rvv10 | 500 | Al20Ta12N8Te48 | 30.104 | 10 | −468875.33882 | 6.9491 7.1921 | −0.041 | 0.0188 |
| Our DFT code | r2scan+rvv10 | 500 | Al20Ta12N8Te48 | 30.104 | 10 | −468875.32735 | 6.9888 7.2146 | 0.003 | 0.0118 |
| Our DFT code | r2scan+rvv10 | 500 | Al20Ta12N8Te48 | 30.104 | 4 | −468876.29966 | 6.7577 6.9625 | −0.456 | 0.0157 |
| Our DFT code | r2scan+rvv10 | 500 | Al20Ta12N8Te48 | 30.104 | 10 | −468876.29909 | 6.7814 6.9577 | −0.456 | 0.0195 |
